# A search for the first reaction for S7: SrSn3PbTe9

Its self-consistent runs, the preliminary ones and those for corrections included. Energies and band edges depend on the cutoff and k-points, and different programs and functionals share no zero
| Program | Functional | Cutoff (eV) | Cell | Å³/atom | k-points | Energy (eV) | Pressure (GPa) | Largest force (eV/Å) |
| --- | --- | --- | --- | --- | --- | --- | --- | --- |
| VASP | r2scan+rvv10 (spin) | 500 | Sn3Te4 | 33.362 | 5 | −175.69430 |  | 0.2524 |
| VASP | r2scan+rvv10 | 600 | Sn3Te4 | 31.983 | 8 | −175.70281 | −0.030 | 0.0099 |
| VASP | r2scan+rvv10 | 600 | Sn3Te4 | 31.983 | 30 | −175.67772 | 0.106 | 0.1061 |
| VASP | r2scan+rvv10 (spin) | 500 | Sr1Te1 | 37.792 | 8 | −48.85987 |  | 0.0000 |
| VASP | r2scan+rvv10 | 600 | Sr1Te1 | 37.225 | 8 | −48.86227 | −0.003 | 0.0000 |
| VASP | r2scan+rvv10 | 600 | Sr1Te1 | 37.225 | 20 | −48.87360 | −0.071 | 0.0000 |
| VASP | r2scan+rvv10 (spin) | 500 | Sn1Te5Pb4 | 34.786 | 4 | −377.39932 |  | 0.1101 |
| VASP | r2scan+rvv10 | 600 | Sn1Te5Pb4 | 33.585 | 4 | −377.48116 | −0.010 | 0.0070 |
| VASP | r2scan+rvv10 | 600 | Sn1Te5Pb4 | 33.585 | 14 | −377.29503 | 0.330 | 0.0281 |
| VASP | r2scan+rvv10 (spin) | 500 | Li1F3 | 11.121 | 16 | −18.66044 |  | 0.1410 |
| VASP | r2scan+rvv10 | 600 | Li1F3 | 10.552 | 10 | −18.66718 | −0.050 | 0.0017 |
| VASP | r2scan+rvv10 | 600 | Li1F3 | 10.552 | 58 | −18.66736 | −0.122 | 0.0028 |
| VASP | r2scan+rvv10 (spin) | 500 | Li4F3 | 9.620 | 14 | −43.44792 |  | 0.6226 |
| VASP | r2scan+rvv10 | 600 | Li4F3 | 9.490 | 20 | −43.52437 | −0.056 | 0.0113 |
| VASP | r2scan+rvv10 | 600 | Li4F3 | 9.490 | 88 | −43.51629 | −0.283 | 0.0109 |
| VASP | r2scan+rvv10 (spin) | 500 | Li1F1 | 8.176 | 20 | −13.27824 |  | 0.0000 |
| VASP | r2scan+rvv10 | 600 | Li1F1 | 7.865 | 16 | −13.28396 | 0.098 | 0.0000 |
| VASP | r2scan+rvv10 | 600 | Li1F1 | 7.865 | 56 | −13.28395 | −0.220 | 0.0000 |
| VASP | r2scan+rvv10 (spin) | 500 | Li2F2 | 9.887 | 21 | −26.37301 |  | 0.0096 |
| VASP | r2scan+rvv10 | 600 | Li2F2 | 9.807 | 15 | −26.37538 | 0.015 | 0.0049 |
| VASP | r2scan+rvv10 | 600 | Li2F2 | 9.807 | 56 | −26.37534 | −0.107 | 0.0024 |
| VASP | r2scan+rvv10 (spin) | 500 | Li1F1 | 8.054 | 20 | −12.66042 |  | 0.0000 |
| VASP | r2scan+rvv10 | 600 | Li1F1 | 7.894 | 19 | −12.66759 | 0.078 | 0.0000 |
| VASP | r2scan+rvv10 | 600 | Li1F1 | 7.894 | 60 | −12.66755 | 0.007 | 0.0000 |
| VASP | r2scan+rvv10 (spin) | 500 | Sr1F2 | 16.284 | 10 | −38.01568 |  | 0.0000 |
| VASP | r2scan+rvv10 | 600 | Sr1F2 | 15.960 | 8 | −38.01176 | 0.040 | 0.0000 |
| VASP | r2scan+rvv10 | 600 | Sr1F2 | 15.960 | 22 | −38.01251 | 0.042 | 0.0000 |
| VASP | r2scan+rvv10 (spin) | 500 | Li2Te1 | 23.031 | 8 | −36.88849 |  | 0.0000 |
| VASP | r2scan+rvv10 | 600 | Li2Te1 | 22.937 | 8 | −36.89956 | 0.004 | 0.0000 |
| VASP | r2scan+rvv10 | 600 | Li2Te1 | 22.937 | 20 | −36.91311 | −0.192 | 0.0000 |
| VASP | r2scan+rvv10 (spin) | 500 | Sn7Te10 | 32.587 | 5 | −426.62160 |  | 0.2910 |
| VASP | r2scan+rvv10 | 600 | Sn7Te10 | 31.490 | 5 | −426.76500 | −0.048 | 0.0054 |
| VASP | r2scan+rvv10 | 600 | Sn7Te10 | 31.490 | 14 | −426.65153 | 0.007 | 0.1332 |
| VASP | r2scan+rvv10 | 600 | Sn7Te10 | 31.928 | 14 | −426.73567 | 0.035 | 0.0258 |
| VASP | r2scan+rvv10 (spin) | 500 | Li1Sn2Te3 | 29.625 | 8 | −131.23082 |  | 0.0974 |
| VASP | r2scan+rvv10 (spin) | 600 | Li1Sn2Te3 | 29.012 | 15 | −131.27586 | 0.082 | 0.0225 |
| VASP | r2scan+rvv10 (spin) | 600 | Li1Sn2Te3 | 29.014 | 15 | −131.27586 | 0.081 | 0.0225 |
| VASP | r2scan+rvv10 | 600 | Li1Sn2Te3 | 29.012 | 50 | −131.31446 | −0.017 | 0.1040 |
| VASP | r2scan+rvv10 (spin) | 500 | Te1Pb1 | 34.995 | 8 | −81.78217 |  | 0.0000 |
| VASP | r2scan+rvv10 | 600 | Te1Pb1 | 34.299 | 8 | −81.78840 | 0.060 | 0.0000 |
| VASP | r2scan+rvv10 | 600 | Te1Pb1 | 34.299 | 20 | −81.79851 | 0.003 | 0.0000 |
| VASP | r2scan+rvv10 (spin) | 500 | Sn4Te5 | 32.768 | 5 | −225.82507 |  | 0.0336 |
| VASP | r2scan+rvv10 | 600 | Sn4Te5 | 31.645 | 7 | −225.88027 | −0.003 | 0.0046 |
| VASP | r2scan+rvv10 | 600 | Sn4Te5 | 31.645 | 27 | −225.80692 | 0.174 | 0.1359 |
